# Phonons of BeSeO3 in DFT: TiBe2Se3O10

Calculated with VASP (r²SCAN+rVV10) and phonopy.

## The displacements

| Run | Atom | Displacement (Å) | Energy above the undisplaced cell (meV) | Restoring force over displacement (eV/Å²) | Electronic steps |
| --- | --- | --- | --- | --- | --- |
| 1 | Be 1 | −0.0141 −0.0142 0.0000 | 2.08 | 10.632 | 8 |
| 2 | Be 1 | −0.0141 0.0142 0.0000 | 3.28 | 15.335 | 8 |
| 3 | Be 1 | 0.0000 0.0000 −0.0200 | 3.21 | 15.668 | 8 |
| 4 | O 17 | −0.0141 −0.0142 0.0000 | 6.91 | 31.244 | 8 |
| 5 | O 17 | −0.0141 0.0142 0.0000 | 3.59 | 16.265 | 8 |
| 6 | O 17 | 0.0000 0.0000 −0.0200 | 0.98 | 7.190 | 8 |
| 7 | O 33 | −0.0141 −0.0142 0.0000 | 2.28 | 14.302 | 8 |
| 8 | O 33 | −0.0141 0.0142 0.0000 | 4.73 | 19.466 | 8 |
| 9 | O 33 | 0.0000 0.0000 −0.0200 | 3.64 | 17.880 | 8 |
| 10 | O 49 | −0.0141 −0.0142 0.0000 | 1.16 | 5.533 | 8 |
| 11 | O 49 | −0.0141 0.0142 0.0000 | 2.49 | 13.240 | 8 |
| 12 | O 49 | 0.0000 0.0000 −0.0200 | 5.97 | 30.655 | 8 |
| 13 | Se 65 | −0.0141 −0.0142 0.0000 | 7.13 | 35.751 | 8 |
| 14 | Se 65 | −0.0141 0.0142 0.0000 | 6.30 | 33.579 | 8 |
| 15 | Se 65 | 0.0000 0.0000 −0.0200 | 8.03 | 38.996 | 8 |
| 16 | Be 1 | 0.0141 0.0142 0.0000 | 2.42 | 11.111 | 8 |
| 17 | Be 1 | 0.0141 −0.0142 0.0000 | 2.92 | 14.907 | 8 |
| 18 | Be 1 | 0.0000 0.0000 0.0200 | 3.27 | 15.920 | 8 |
| 19 | O 17 | 0.0141 0.0142 0.0000 | 5.24 | 28.744 | 8 |
| 20 | O 17 | 0.0141 −0.0142 0.0000 | 3.22 | 17.017 | 8 |
| 21 | O 17 | 0.0000 0.0000 0.0200 | 2.05 | 7.158 | 8 |
| 22 | O 33 | 0.0141 0.0142 0.0000 | 3.68 | 14.717 | 8 |
| 23 | O 33 | 0.0141 −0.0142 0.0000 | 3.26 | 19.718 | 8 |
| 24 | O 33 | 0.0000 0.0000 0.0200 | 3.52 | 17.136 | 8 |
| 25 | O 49 | 0.0141 0.0142 0.0000 | 1.19 | 5.432 | 8 |
| 26 | O 49 | 0.0141 −0.0142 0.0000 | 2.94 | 13.082 | 8 |
| 27 | O 49 | 0.0000 0.0000 0.0200 | 6.92 | 33.074 | 8 |
| 28 | Se 65 | 0.0141 0.0142 0.0000 | 7.77 | 38.016 | 8 |
| 29 | Se 65 | 0.0141 −0.0142 0.0000 | 7.48 | 34.525 | 8 |
| 30 | Se 65 | 0.0000 0.0000 0.0200 | 7.17 | 36.276 | 8 |

## The run that the report quotes

```
DAV:   2    -0.706733252895E+03    0.46050E-01   -0.65822E-01   848   0.272E+00    0.138E+00
DAV:   3    -0.706723220926E+03    0.10032E-01   -0.14323E-01   856   0.956E-01    0.705E-01
DAV:   4    -0.706721319504E+03    0.19014E-02   -0.25044E-02   840   0.765E-01    0.275E-01
DAV:   5    -0.706720972875E+03    0.34663E-03   -0.31993E-03   768   0.191E-01    0.406E-02
DAV:   6    -0.706721080832E+03   -0.10796E-03   -0.66033E-04   848   0.734E-02    0.374E-02
DAV:   7    -0.706721090574E+03   -0.97412E-05   -0.41044E-05   856   0.293E-02    0.128E-02
DAV:   8    -0.706721090263E+03    0.31023E-06   -0.76995E-06   472   0.132E-02
   1 F= -.70672109E+03 E0= -.70672109E+03  d E =-.103686E-13
```

```
  FREE ENERGIE OF THE ION-ELECTRON SYSTEM (eV)
  ---------------------------------------------------
  free  energy   TOTEN  =      -706.72109026 eV

  energy  without entropy=     -706.72109026  energy(sigma->0) =     -706.72109026
 POSITION                                       TOTAL-FORCE (eV/Angst)
 -----------------------------------------------------------------------------------
     -3.98019     -0.54798     -0.89024         0.001236     -0.008262      0.007568
    -10.72642     -0.54798     -0.89024        -0.027172     -0.008337     -0.002769
     -9.51226      2.83846     -4.24117        -0.006176     -0.015893      0.000767
     -9.51226     -3.93443     -4.24117        -0.001368     -0.012533      0.000988
     -7.35331      3.93443     -9.37257         0.004080      0.040083     -0.035697
     -7.35331     -2.83846     -9.37257        -0.000013      0.005515      0.001671
    -12.88537      0.54798     -6.02164         0.000700      0.014487     -0.016564
     -6.13915      0.54798     -6.02164         0.000234      0.010597     -0.006967
     -9.51226      0.54798     -9.37257        -0.000502      0.009537     -0.000212
     -2.76603      0.54798     -9.37257         0.014991      0.006566      0.001144
     -3.98019     -2.83846     -6.02164        -0.000926      0.011057     -0.008228
     -3.98019      3.93443     -6.02164         0.000890      0.010656     -0.007255
     -6.13915     -3.93443     -0.89024         0.002484     -0.015004      0.008900
     -6.13915      2.83846     -0.89024        -0.017810      0.021661      0.009832
     -0.60708     -0.54798     -4.24117        -0.023932      0.019856     -0.094275
     -7.35331     -0.54798     -4.24117         0.000971     -0.014455      0.001056
     -2.15553     -0.22747     -4.14558         0.067524      0.008114     -0.018454
     -8.90176     -0.22747     -4.14558         0.025469      0.016790     -0.027196
     -4.59069     -3.61392     -0.98583        -0.033523      0.017431      0.024270
     -4.59069      3.15897     -0.98583        -0.022419      0.012945      0.021497
     -5.52865     -3.15897     -6.11723         0.034948     -0.015871      0.030316
     -5.52865      3.61392     -6.11723         0.035587     -0.015876      0.033656
     -7.96381      0.22747     -9.27699        -0.033993     -0.017386     -0.027416
     -1.21758      0.22747     -9.27699        -0.031051     -0.009587     -0.031238
    -11.33692      0.22747     -6.11723        -0.036575     -0.016664      0.032289
     -4.59069      0.22747     -6.11723        -0.034631     -0.016425      0.030845
     -8.90176      3.61392     -9.27699         0.020220     -0.019391     -0.021014
     -8.90176     -3.15897     -9.27699         0.034415     -0.015669     -0.027416
     -7.96381      3.15897     -4.14558        -0.032126      0.029165     -0.022710
     -7.96381     -3.61392     -4.14558        -0.030148      0.012859     -0.027383
     -5.52865     -0.22747     -0.98583         0.033132      0.015277      0.024713
    -12.27487     -0.22747     -0.98583        -0.084267     -0.030940     -0.064447
     -3.53753     -2.43060     -4.47963         0.005125     -0.044715      0.004594
    -10.28375     -2.43060     -4.47963         0.000164     -0.048071      0.002248
     -9.95493      0.95584     -0.65178         0.003388     -0.044976     -0.000682
     -3.20870      0.95584     -0.65178        -0.004652     -0.049377     -0.004780
     -6.91064      5.81705     -5.78319         0.002638      0.057079      0.022111
     -6.91064     -0.95584     -5.78319         0.002749      0.053342      0.003084
     -6.58181     -4.34229     -9.61103        -0.002973      0.060906     -0.003173
     -6.58181      2.43060     -9.61103         0.000440      0.039182      0.006481
     -9.95493      2.43060     -5.78319        -0.001867      0.052850      0.003703
     -3.20870      2.43060     -5.78319        -0.002586      0.052196      0.002908
     -3.53753     -0.95584     -9.61103        -0.001785      0.050835     -0.001017
    -10.28375     -0.95584     -9.61103         0.006600      0.049260      0.003711
     -6.58181     -5.81705     -4.47963        -0.007793     -0.077001      0.013406
     -6.58181      0.95584     -4.47963        -0.000878     -0.041781      0.002670
     -6.91064      4.34229     -0.65178        -0.010245      0.058806     -0.119160
     -6.91064     -2.43060     -0.65178         0.002344     -0.047804     -0.004118
     -6.63942     -1.38910     -3.06267        -0.008385      0.006786     -0.021242
     -6.63942      5.38379     -3.06267         0.118237     -0.142715     -0.469305
     -6.85303      1.99735     -2.06874         0.011287      0.002196     -0.001198
     -6.85303     -4.77554     -2.06874         0.008723      0.007288      0.003940
     -3.26631     -1.99735     -7.20014        -0.009863     -0.006749      0.023931
    -10.01253     -1.99735     -7.20014        -0.008890     -0.007192      0.022396
    -10.22615      1.38910     -8.19408         0.011151     -0.008745     -0.010555
     -3.47992      1.38910     -8.19408         0.007799     -0.007818     -0.009431
     -6.85303      1.38910     -7.20014         0.009339     -0.007564      0.022561
     -6.85303     -5.38379     -7.20014         0.008315     -0.005061      0.033197
     -6.63942     -1.99735     -8.19408        -0.010132     -0.007412     -0.012780
     -6.63942      4.77554     -8.19408        -0.010776     -0.011203      0.006217
    -10.22615      1.99735     -3.06267         0.009043      0.006877     -0.024845
     -3.47992      1.99735     -3.06267         0.008974      0.005364     -0.024987
     -3.26631     -1.38910     -2.06874        -0.008034      0.006679      0.004317
    -10.01253     -1.38910     -2.06874        -0.006408      0.005032      0.004881
     -6.99474      5.88096     -1.49340         0.003344      0.077292      0.792450
     -6.99474     -0.89193     -1.47340        -0.026060      0.013067      0.018712
     -6.49771     -4.27837     -3.65800         0.024879      0.033979     -0.004948
     -6.49771      2.49452     -3.65800         0.028901     -0.018506     -0.005057
     -3.62163     -2.49452     -8.78941        -0.017584     -0.015719     -0.019611
    -10.36786     -2.49452     -8.78941        -0.030504     -0.009661     -0.019646
     -9.87082      0.89193     -6.60481         0.026916     -0.012954      0.003512
     -3.12460      0.89193     -6.60481         0.026042     -0.011435      0.000550
     -6.49771     -5.88096     -8.78941         0.011901     -0.041775     -0.045592
     -6.49771      0.89193     -8.78941         0.026680     -0.007946     -0.017573
     -6.99474      4.27837     -6.60481        -0.026352     -0.019381     -0.013911
     -6.99474     -2.49452     -6.60481        -0.026245     -0.014494      0.005982
     -9.87082      2.49452     -1.47340         0.026017      0.009989      0.024300
     -3.12460      2.49452     -1.47340         0.022910      0.013153      0.024240
     -3.62163     -0.89193     -3.65800        -0.048573      0.005658     -0.006387
    -10.36786     -0.89193     -3.65800        -0.003572      0.011936     -0.006374
 -----------------------------------------------------------------------------------
    total drift:                                0.000006      0.000038     -0.000154
```

## Frequencies at the wave vectors that the supercell holds, in THz

(0.500, 0.500, 0.000): 2.25 2.25 2.25 2.25 2.97 2.97 2.97 2.97 3.20 3.20 3.20 3.20 3.95 3.95 3.95 3.95 4.22 4.22 4.22 4.22 4.85 4.85 4.85 4.85 5.73 5.73 5.73 5.73 6.31 6.31 6.31 6.31 7.27 7.27 7.27 7.27 7.59 7.59 7.59 7.59 8.70 8.70 8.70 8.70 9.67 9.67 9.67 9.67 10.79 10.79 10.79 10.79 11.28 11.28 11.28 11.28 12.19 12.19 12.19 12.19 13.35 13.35 13.35 13.35 14.00 14.00 14.00 14.00 14.38 14.38 14.38 14.38 16.08 16.08 16.08 16.08 17.59 17.59 17.59 17.59 19.82 19.82 19.82 19.82 21.09 21.09 21.09 21.09 21.58 21.58 21.58 21.58 22.21 22.21 22.21 22.21 22.70 22.70 22.70 22.70 23.07 23.07 23.07 23.07 24.73 24.73 24.73 24.73 25.63 25.63 25.63 25.63 28.60 28.60 28.60 28.60 29.10 29.10 29.10 29.10
